# Elastic constants: CoRe6Au, polymorph F1 (part 1 of 2)

CoRe6Au is treated as an alloy, with no charges.

## Elastic constants of CoRe6Au, polymorph F1

The elastic tensor says how hard the crystal is to deform in each way, and so whether it is mechanically stable, how stiff a polycrystal or a film of it would be, and how fast sound travels in it. It is found here by straining the cell a little, relaxing the atoms and reading the stress.

This polymorph has several orderings, and the values are for one of them: ordering 2, F1-1, 16 atoms in Pmmn, standing for 29% of the weight at 300 K. Ordering 1 (F1-5, 64 atoms), the main one with a share of 0.52, has no result. In the unstrained cell the calculation ran out of memory.

### Ordering 1 of polymorph F1, which stands for 52% of the weight at 300 K

There is no result for ordering 1 of polymorph F1. In the unstrained cell the calculation ran out of memory.

### Ordering 2 of polymorph F1, which stands for 29% of the weight at 300 K

The calculations are in VASP, with the projector augmented-wave method, plane waves up to 600 eV and r²SCAN+rVV10. The cell has 16 atoms, and its k-mesh is 10×8×5, centred on Γ. Since it is treated as a metal, as this cell has no gap at rest in this functional, the levels are filled by linear tetrahedra, without Blöchl's correction and ignoring SIGMA, and the strains are twice the usual ones. Both lessen the swing of the shear constants with the mesh. There is no spin–orbit coupling. Every distorted cell keeps that mesh and the same Fourier grids, of which the finer is 90×120×192, so that the errors of the grids cancel between cells. VASP calculates one fixed geometry at a time, which is called a point, and a quasi-Newton optimiser outside it moves the atoms between points, with a first guess at the curvatures that it corrects as it goes. The atoms were given moments at the start, and these vanished in the unstrained cell. The cell's moment is 0.00 μB, and the moments within the atoms' spheres are all under 0.3 μB.

These settings move the minimum a little, so the cell was relaxed again, from where an earlier relaxation had ended, and then the atoms alone. The points' volumes were 226.88, 226.98, 226.98, 226.98, 226.98, 226.98, 226.98, 226.98, 226.98, 226.98, 226.98 and 226.98 Å³. A soft crystal's stress depends strongly on where its atoms sit, so the limit on forces is 3 meV/Å, or 6 after eight points. VASP's input for the last of these points was:

```
ENCUT = 600
PREC = Normal
LASPH = True
GGA_COMPAT = False
LMAXMIX = 6
LREAL = False
ISIF = 2
ALGO = Normal
EDIFF = 8e-07
NELM = 55
NELMIN = 14
NBANDS = 143
ISMEAR = -4
SIGMA = 0.03
NGXF = 90
NGYF = 120
NGZF = 192
NGX = 30
NGY = 36
NGZ = 60
AMIX = 0.2
AMIX_MAG = 0.6
BMIX_MAG = 0.3
AMIN = 0.03
ISPIN = 2
MAGMOM = 1.7 1.7 0.0 0.0 0.0 0.0 0.0 0.0 0.0 0.0 0.0 0.0 0.0 0.0 0.0 0.0
METAGGA = R2SCAN
LUSE_VDW = True
IVDW_NL = 2
BPARAM = 11.95
CPARAM = 0.0093
```

The run was last resumed at point 10, which starts the electrons afresh. There they settled in these cycles, whose columns are the step, the energy in eV, its change, the change of the band energy, the number of evaluations, and the residuals of the orbitals and of the density:

```
DAV:   1     0.541964032286E+04    0.54196E+04   -0.16197E+05104230   0.358E+03
DAV:   2     0.391603387396E+02   -0.53805E+04   -0.52291E+04 97090   0.146E+03
DAV:   3    -0.802665048400E+03   -0.84183E+03   -0.80358E+03104400   0.637E+02
DAV:   4    -0.911614380274E+03   -0.10895E+03   -0.10052E+03104400   0.203E+02
DAV:   5    -0.936121529849E+03   -0.24507E+02   -0.23021E+02104350   0.768E+01
DAV:   6    -0.944632306214E+03   -0.85108E+01   -0.81527E+01104230   0.379E+01    0.237E+02
DAV:   7    -0.784701243017E+03    0.15993E+03   -0.19705E+02 90610   0.260E+02    0.128E+02
DAV:   8    -0.818750976010E+03   -0.34050E+02   -0.22733E+02 90950   0.523E+02    0.136E+02
DAV:   9    -0.772978709527E+03    0.45772E+02   -0.86764E+01 98350   0.111E+02    0.343E+01
DAV:  10    -0.771458541900E+03    0.15202E+01   -0.14067E+01101440   0.655E+01    0.216E+01
DAV:  11    -0.771810773584E+03   -0.35223E+00   -0.51980E+00 91210   0.150E+01    0.946E+00
DAV:  12    -0.771870075930E+03   -0.59302E-01   -0.18103E+00 94930   0.173E+01    0.659E+00
DAV:  13    -0.771895251936E+03   -0.25176E-01   -0.10558E+00 95690   0.114E+01    0.441E+00
DAV:  14    -0.771909244851E+03   -0.13993E-01   -0.52751E-01 96570   0.110E+01    0.198E+00
DAV:  15    -0.771919932815E+03   -0.10688E-01   -0.17064E-01 95670   0.291E+00    0.107E+00
DAV:  16    -0.771930315567E+03   -0.10383E-01   -0.73423E-02 94280   0.145E+00    0.741E-01
DAV:  17    -0.771935758278E+03   -0.54427E-02   -0.38206E-02 92910   0.106E+00    0.538E-01
DAV:  18    -0.771937223455E+03   -0.14652E-02   -0.18735E-02100610   0.718E-01    0.410E-01
DAV:  19    -0.771939366130E+03   -0.21427E-02   -0.11168E-02 99100   0.577E-01    0.527E-01
DAV:  20    -0.771939255301E+03    0.11083E-03   -0.88379E-03 95000   0.106E+00    0.240E-01
DAV:  21    -0.771939775708E+03   -0.52041E-03   -0.37675E-03 98850   0.212E-01    0.226E-01
DAV:  22    -0.771940022485E+03   -0.24678E-03   -0.21169E-03 87360   0.188E-01    0.203E-01
DAV:  23    -0.771940264443E+03   -0.24196E-03   -0.13656E-03 95250   0.221E-01    0.180E-01
DAV:  24    -0.771940335931E+03   -0.71488E-04   -0.72242E-04 68690   0.553E-02    0.181E-01
DAV:  25    -0.771940410417E+03   -0.74486E-04   -0.44397E-04 56530   0.711E-02    0.177E-01
DAV:  26    -0.771940419289E+03   -0.88727E-05   -0.26110E-04 50970   0.473E-02    0.178E-01
DAV:  27    -0.771940531200E+03   -0.11191E-03   -0.55042E-04 95440   0.317E-01    0.138E-01
DAV:  28    -0.771940669849E+03   -0.13865E-03   -0.45702E-04 93880   0.292E-01    0.134E-01
DAV:  29    -0.771940744957E+03   -0.75108E-04   -0.23101E-04 85950   0.196E-01    0.126E-01
DAV:  30    -0.771940822452E+03   -0.77495E-04   -0.23482E-04 96030   0.209E-01    0.118E-01
DAV:  31    -0.771940936399E+03   -0.11395E-03   -0.62531E-04 93010   0.389E-01    0.109E-01
DAV:  32    -0.771941036180E+03   -0.99781E-04   -0.76236E-04 98350   0.404E-01    0.926E-02
DAV:  33    -0.771941104509E+03   -0.68329E-04   -0.69610E-04 96530   0.402E-01    0.782E-02
DAV:  34    -0.771941142919E+03   -0.38410E-04   -0.28066E-04 82550   0.187E-01    0.518E-02
DAV:  35    -0.771941161365E+03   -0.18446E-04   -0.15775E-04 72730   0.131E-01    0.542E-02
DAV:  36    -0.771941175378E+03   -0.14013E-04   -0.17617E-04 87680   0.161E-01    0.607E-02
DAV:  37    -0.771941181837E+03   -0.64587E-05   -0.50908E-05 66310   0.342E-02    0.511E-02
DAV:  38    -0.771941185863E+03   -0.40263E-05   -0.33812E-05 51580   0.417E-02    0.482E-02
DAV:  39    -0.771941189591E+03   -0.37282E-05   -0.35786E-05 60140   0.718E-02    0.510E-02
DAV:  40    -0.771941193628E+03   -0.40367E-05   -0.45625E-05 73690   0.844E-02    0.730E-02
DAV:  41    -0.771941195475E+03   -0.18466E-05   -0.69221E-05 76860   0.123E-01    0.765E-02
DAV:  42    -0.771941195126E+03    0.34837E-06   -0.81628E-05 86400   0.133E-01    0.715E-02
DAV:  43    -0.771941195410E+03   -0.28432E-06   -0.28376E-05 57810   0.619E-02    0.674E-02
DAV:  44    -0.771941196148E+03   -0.73792E-06   -0.11460E-05 50120   0.250E-02    0.661E-02
DAV:  45    -0.771941198425E+03   -0.22766E-05   -0.20898E-05 61420   0.915E-02    0.497E-02
DAV:  46    -0.771941198513E+03   -0.88345E-07   -0.24410E-06 40140   0.312E-02
```

For each point the next listing has VASP's last cycle, its energy in eV and its stress, and then the largest force. The stress is in kbar, in the order xx, yy, zz, xy, yz, zx, and is positive in compression. Below, stresses are multiplied by −0.1, to be in GPa and positive in tension, and are put in the order xx, yy, zz, yz, xz, xy.

```
point 1
DAV:  39    -0.771940471616E+03   -0.51011E-06   -0.48478E-06 40512   0.152E-02
   1 F= -.77194047E+03 E0= -.77194047E+03  d E =0.000000E+00  mag=     0.0022
  in kB     -12.99874    -8.68620   -11.24377     0.00000     0.00000     0.00000
  largest force 56.0 meV/Å
point 2
DAV:  11    -0.771941183602E+03   -0.61792E-06   -0.48790E-06 45816   0.208E-02
   1 F= -.77194118E+03 E0= -.77194118E+03  d E =0.000000E+00  mag=     0.0011
  in kB     -11.65889   -12.00782   -11.72184     0.00000     0.00000     0.00000
  largest force 12.6 meV/Å
point 3
DAV:   5    -0.771941184324E+03   -0.80407E-07   -0.43095E-07 37432   0.171E-02
   1 F= -.77194118E+03 E0= -.77194118E+03  d E =0.000000E+00  mag=     0.0009
  in kB     -11.56927   -11.95704   -11.64358     0.00000     0.00000     0.00000
  largest force 10.3 meV/Å
point 4
DAV:   7    -0.771941204549E+03   -0.11667E-06   -0.22487E-06 42368   0.211E-02
   1 F= -.77194120E+03 E0= -.77194120E+03  d E =0.000000E+00  mag=     0.0007
  in kB     -11.73232   -11.97914   -11.70142     0.00000     0.00000     0.00000
  largest force 10.3 meV/Å
point 5
DAV:  11    -0.771940725259E+03   -0.54789E-06   -0.49243E-06 51888   0.151E-02
   1 F= -.77194073E+03 E0= -.77194073E+03  d E =0.000000E+00  mag=     0.0003
  in kB     -11.50148   -10.32875   -10.19543     0.00000     0.00000     0.00000
  largest force 46.8 meV/Å
point 6
DAV:  11    -0.771941193048E+03   -0.17359E-06   -0.15132E-06 40584   0.132E-02
   1 F= -.77194119E+03 E0= -.77194119E+03  d E =0.000000E+00  mag=     0.0002
  in kB     -11.38197   -11.31450   -11.09955     0.00000     0.00000     0.00000
  largest force 6.4 meV/Å
point 7
DAV:  14    -0.771941201307E+03    0.70846E-07   -0.14002E-07 34056   0.773E-03
   1 F= -.77194120E+03 E0= -.77194120E+03  d E =0.000000E+00  mag=     0.0001
  in kB     -11.56494   -11.60305   -11.39559     0.00000     0.00000     0.00000
  largest force 3.7 meV/Å
point 8
DAV:  14    -0.771941197466E+03   -0.41655E-07   -0.35680E-07 33480   0.138E-02
   1 F= -.77194120E+03 E0= -.77194120E+03  d E =0.000000E+00  mag=     0.0001
  in kB     -11.66674   -12.01598   -11.60383     0.00000     0.00000     0.00000
  largest force 4.7 meV/Å
point 9
DAV:  14    -0.771941204856E+03   -0.25182E-07   -0.28275E-07 31848   0.126E-02
   1 F= -.77194120E+03 E0= -.77194120E+03  d E =0.000000E+00  mag=     0.0000
  in kB     -11.78844   -11.97462   -11.68338     0.00000     0.00000     0.00000
  largest force 5.5 meV/Å
point 10
DAV:  46    -0.771941198513E+03   -0.88345E-07   -0.24410E-06 40140   0.312E-02
   1 F= -.77194120E+03 E0= -.77194120E+03  d E =0.000000E+00  mag=     0.0010
  in kB     -11.30166   -11.32609   -11.16736     0.00000     0.00000     0.00000
  largest force 3.1 meV/Å
point 11
DAV:  14    -0.771941204342E+03   -0.91895E-08   -0.99989E-08 36650   0.624E-03
   1 F= -.77194120E+03 E0= -.77194120E+03  d E =0.000000E+00  mag=     0.0003
  in kB     -11.57942   -11.70859   -11.46835     0.00000     0.00000     0.00000
  largest force 2.7 meV/Å
point 12
DAV:  14    -0.771941204314E+03    0.58295E-07   -0.39154E-08 34210   0.436E-03
   1 F= -.77194120E+03 E0= -.77194120E+03  d E =0.000000E+00  mag=     0.0003
  in kB     -11.58000   -11.71091   -11.47260     0.00000     0.00000     0.00000
  largest force 1.5 meV/Å
```

The last point's cell, and its atoms' positions in Å and forces in eV/Å, follow. The atoms are in the order 2 Co, 12 Re and 2 Au.

```
  volume of cell :      226.98
      direct lattice vectors                 reciprocal lattice vectors
     4.369759300  0.000000000  0.000000000     0.228845557  0.000000000  0.000000000
     0.000000000  5.465509800  0.000000000     0.000000000  0.182965549  0.000000000
     0.000000000  0.000000000  9.504010700     0.000000000  0.000000000  0.105218737

 POSITION                                       TOTAL-FORCE (eV/Angst)
 -----------------------------------------------------------------------------------
      0.00000      0.00000      0.78576         0.000000      0.000000      0.000773
      2.18488      2.73275      8.71825        -0.000000     -0.000000     -0.000773
      0.00000      0.00000      5.66531        -0.000000      0.000000     -0.000729
      2.18488      4.12874      6.44851        -0.000000     -0.000763      0.001287
      2.18488      1.33677      6.44851         0.000000      0.000763      0.001287
      0.00000      1.39599      3.05550        -0.000000     -0.000763     -0.001287
      0.00000      4.06952      3.05550         0.000000      0.000763     -0.001287
      2.18488      2.73275      3.83870        -0.000000     -0.000000      0.000729
      0.00000      2.73275      0.78032         0.000000     -0.000000      0.000795
      2.18488      1.39776      1.52253         0.000000      0.000656      0.000440
      2.18488      4.06775      1.52253         0.000000     -0.000656      0.000440
      0.00000      4.13051      7.98148        -0.000000      0.000656     -0.000440
      0.00000      1.33500      7.98148         0.000000     -0.000656     -0.000440
      2.18488      0.00000      8.72369        -0.000000      0.000000     -0.000795
      0.00000      2.73275      5.52358         0.000000      0.000000      0.001128
      2.18488      0.00000      3.98043         0.000000      0.000000     -0.001128
 -----------------------------------------------------------------------------------
    total drift:                                0.000000     -0.000000      0.000000
```

This is the unstrained structure of ordering 2 of polymorph F1. Reduced by its symmetry, with the conventional cell in Å and degrees and one atom of each site, it is:

```
Pmmn (origin choice 1); a 4.370, b 5.466, c 9.504, α 90.0, β 90.0, γ 90.0
Co 2a 0.000 0.000 0.083
Re 2a 0.000 0.000 0.596
Re 4e 0.500 0.755 0.679
Re 2b 0.000 0.500 0.082
Re 4e 0.500 0.256 0.160
Au 2b 0.000 0.500 0.581
Co has 12 neighbours at 2.66–2.73 Å; Re has 12 neighbours at 2.64–2.96 Å; Au has 12 neighbours at 2.74–2.83 Å.
```

Tensors and directions refer to the frame that has x along a, y along b and z along c. In it the conventional cell's vectors, in Å, are:

```
a = 4.3698 0.0000 0.0000
b = 0.0000 5.4655 0.0000
c = 0.0000 0.0000 9.5040
```

### The strained cells

Hooke's law in Voigt's notation is σ = C ε, where the indices 1 to 6 stand for xx, yy, zz, yz, xz and xy, and a shear is the engineering strain, twice the tensor's entry. The symmetry of this cell leaves 9 independent constants. Each strain gives six stresses, and 3 strains fix them all. Each is taken with both signs, and half the difference of the two stresses is used, which cancels the stress at rest and the term of second order. In each run the first point has the atoms carried along by the strain, and the later ones relax them at a fixed cell. The last geometry is calculated again, from its own orbitals, since the stress settles later than the energy. The forces' change between such repeats is their noise, and can take them a little over the limit.

Strain 1 is ε₁ = 2%, ε₄ = 3%.

```
point 1
DAV:  41    -0.771617392508E+03   -0.21868E-06   -0.30962E-06 63720   0.298E-02
   1 F= -.77161739E+03 E0= -.77161739E+03  d E =0.000000E+00  mag=    -0.0028
  in kB    -142.92242   -47.66815   -44.06648     0.00000   -61.27802     0.00000
  largest force 231.3 meV/Å
point 2
DAV:  12    -0.771644050032E+03   -0.62317E-06   -0.11414E-06 61140   0.109E-02
   1 F= -.77164405E+03 E0= -.77164405E+03  d E =0.000000E+00  mag=    -0.0012
  in kB    -142.65384   -46.55682   -44.55016     0.00000   -50.23161     0.00000
  largest force 37.9 meV/Å
point 3
DAV:   8    -0.771644463904E+03    0.26293E-06   -0.13321E-06 63930   0.884E-03
   1 F= -.77164446E+03 E0= -.77164446E+03  d E =0.000000E+00  mag=    -0.0007
  in kB    -142.88359   -46.41264   -44.82745     0.00000   -49.50102     0.00000
  largest force 4.7 meV/Å
point 4
DAV:   5    -0.771644461671E+03   -0.13559E-06   -0.18591E-06 65970   0.218E-02
   1 F= -.77164446E+03 E0= -.77164446E+03  d E =0.000000E+00  mag=    -0.0007
  in kB    -142.74187   -46.13934   -44.80976     0.00000   -49.45559     0.00000
  largest force 14.4 meV/Å
point 5
DAV:  14    -0.771644463752E+03   -0.79890E-08   -0.10725E-07 45300   0.491E-03
   1 F= -.77164446E+03 E0= -.77164446E+03  d E =0.000000E+00  mag=    -0.0004
  in kB    -142.71482   -46.13670   -44.79324     0.00000   -49.50371     0.00000
  largest force 5.8 meV/Å
point 6
DAV:  14    -0.771644466630E+03   -0.90586E-08   -0.85951E-08 43410   0.451E-03
   1 F= -.77164447E+03 E0= -.77164447E+03  d E =0.000000E+00  mag=    -0.0002
  in kB    -142.66470   -46.14465   -44.69694     0.00000   -49.54890     0.00000
  largest force 2.2 meV/Å
point 7
DAV:  14    -0.771644466774E+03   -0.56389E-08   -0.21259E-08 43650   0.228E-03
   1 F= -.77164447E+03 E0= -.77164447E+03  d E =0.000000E+00  mag=    -0.0002
  in kB    -142.70895   -46.19006   -44.74100     0.00000   -49.54992     0.00000
  largest force 2.0 meV/Å
```

The last point's cell, positions and forces are:

```
  volume of cell :      231.47
      direct lattice vectors                 reciprocal lattice vectors
     4.457154500  0.000000000  0.000000000     0.224358388  0.000000000  0.000000000
     0.000000000  5.465509800  0.081982600     0.000000000  0.183006725 -0.002745102
     0.000000000  0.142560200  9.504010700     0.000000000 -0.001578635  0.105242416

 POSITION                                       TOTAL-FORCE (eV/Angst)
 -----------------------------------------------------------------------------------
      0.00000      0.02913      0.78666        -0.000000      0.001297     -0.000178
      2.22858      2.84618      8.75834         0.000000     -0.001297      0.000178
      0.00000      0.11521      5.66373         0.000000      0.000015     -0.000670
      2.22858      4.24014      6.53257        -0.000000      0.000508     -0.001144
      2.22858      1.44443      6.44637        -0.000000     -0.000207     -0.001984
      0.00000      1.43088      3.09863         0.000000      0.000207      0.001984
      0.00000      4.10068      3.09441         0.000000     -0.000508      0.001144
      2.22858      2.76010      3.88127         0.000000     -0.000015      0.000670
      0.00000      2.74529      0.82381        -0.000000      0.000888     -0.001602
      2.22858      1.41830      1.55678        -0.000000     -0.000057     -0.000518
      2.22858      4.08199      1.57555         0.000000      0.000433     -0.001421
      0.00000      4.25884      8.05143        -0.000000     -0.000433      0.001421
      0.00000      1.45701      7.98822        -0.000000      0.000057      0.000518
      2.22858      5.59553      8.80317         0.000000     -0.000888      0.001602
      0.00000      2.85247      5.56712         0.000000     -0.000062     -0.000747
      2.22858      5.48835      4.05987         0.000000      0.000062      0.000747
 -----------------------------------------------------------------------------------
    total drift:                                0.000000     -0.000000      0.000000
```

Strain 1 reversed is ε₁ = −2%, ε₄ = −3%.

```
point 1
DAV:  33    -0.771585808010E+03   -0.24338E-07   -0.75721E-07 56550   0.190E-02
   1 F= -.77158581E+03 E0= -.77158581E+03  d E =0.000000E+00  mag=    -0.0000
  in kB     145.78048    34.99105    41.91809     0.00000    65.46367     0.00000
  largest force 303.5 meV/Å
point 2
DAV:  12    -0.771616623029E+03   -0.37825E-06   -0.19807E-06 69360   0.141E-02
   1 F= -.77161662E+03 E0= -.77161662E+03  d E =0.000000E+00  mag=     0.0000
  in kB     143.41615    33.75527    41.87792     0.00000    52.02007     0.00000
  largest force 40.3 meV/Å
point 3
DAV:   9    -0.771617056663E+03   -0.74320E-06   -0.63804E-06 95865   0.170E-02
   1 F= -.77161706E+03 E0= -.77161706E+03  d E =0.000000E+00  mag=     0.0000
  in kB     143.20860    33.05052    41.01731     0.00000    51.39179     0.00000
  largest force 8.2 meV/Å
point 4
DAV:   5    -0.771617058580E+03    0.25854E-06   -0.19768E-06 63780   0.229E-02
   1 F= -.77161706E+03 E0= -.77161706E+03  d E =0.000000E+00  mag=     0.0000
  in kB     143.37557    33.21659    41.17955     0.00000    51.40182     0.00000
  largest force 6.8 meV/Å
point 5
DAV:  14    -0.771616870216E+03   -0.44747E-08   -0.11699E-07 47505   0.661E-03
   1 F= -.77161687E+03 E0= -.77161687E+03  d E =0.000000E+00  mag=     0.0000
  in kB     143.16754    32.89798    40.75828     0.00000    51.02561     0.00000
  largest force 29.9 meV/Å
point 6
DAV:  14    -0.771617056342E+03   -0.20533E-07   -0.87229E-08 45465   0.627E-03
   1 F= -.77161706E+03 E0= -.77161706E+03  d E =0.000000E+00  mag=     0.0000
  in kB     143.20147    33.01247    40.93330     0.00000    51.30250     0.00000
  largest force 4.8 meV/Å
point 7
DAV:  14    -0.771617060632E+03   -0.46857E-08   -0.62210E-08 43725   0.485E-03
   1 F= -.77161706E+03 E0= -.77161706E+03  d E =0.000000E+00  mag=     0.0000
  in kB     143.21931    33.01723    40.90921     0.00000    51.27536     0.00000
  largest force 4.2 meV/Å
point 8
DAV:  14    -0.771617058748E+03    0.17979E-07   -0.60449E-08 44190   0.452E-03
   1 F= -.77161706E+03 E0= -.77161706E+03  d E =0.000000E+00  mag=     0.0000
  in kB     143.22670    32.94695    40.75473     0.00000    51.29830     0.00000
  largest force 7.8 meV/Å
point 9
DAV:  14    -0.771617066780E+03   -0.20744E-07   -0.12953E-07 42210   0.671E-03
   1 F= -.77161707E+03 E0= -.77161707E+03  d E =0.000000E+00  mag=    -0.0000
  in kB     143.18446    32.96332    40.86284     0.00000    51.28508     0.00000
  largest force 2.9 meV/Å
point 10
DAV:  14    -0.771617066940E+03   -0.17651E-07   -0.27465E-08 41055   0.321E-03
   1 F= -.77161707E+03 E0= -.77161707E+03  d E =0.000000E+00  mag=     0.0000
  in kB     143.13718    32.91743    40.81958     0.00000    51.28497     0.00000
  largest force 1.6 meV/Å
```

The last point's cell, positions and forces are:

```
  volume of cell :      222.39
      direct lattice vectors                 reciprocal lattice vectors
     4.282364100  0.000000000  0.000000000     0.233515875 -0.000000000 -0.000000000
     0.000000000  5.465509800 -0.081982600    -0.000000000  0.183006725  0.002745102
     0.000000000 -0.142560200  9.504010700    -0.000000000  0.001578635  0.105242416

 POSITION                                       TOTAL-FORCE (eV/Angst)
 -----------------------------------------------------------------------------------
      0.00000      5.44107      0.70471         0.000000     -0.001387      0.000724
      2.14118      2.61464      8.67633        -0.000000      0.001387     -0.000724
      0.00000      5.34780      5.58532         0.000000      0.001415     -0.000011
      2.14118      4.01674      6.37083        -0.000000      0.001569     -0.000046
      2.14118      1.22702      6.45154        -0.000000      0.000968      0.000759
      0.00000      1.36318      3.01148         0.000000     -0.000968     -0.000759
      0.00000      4.03897      3.01020         0.000000     -0.001569      0.000046
      2.14118      2.70790      3.79571         0.000000     -0.001415      0.000011
      0.00000      2.72344      0.73489        -0.000000      0.000293      0.001255
      2.14118      1.38453      1.48647         0.000000      0.000480      0.000048
      2.14118      4.05958      1.46679        -0.000000     -0.000884      0.000703
      0.00000      3.99612      7.91425         0.000000      0.000884     -0.000703
      0.00000      1.20567      7.97654        -0.000000     -0.000480     -0.000048
      2.14118      5.33226      8.64615         0.000000     -0.000293     -0.001255
      0.00000      2.61043      5.48281         0.000000      0.001053      0.000368
      2.14118     -0.02023      3.98021        -0.000000     -0.001053     -0.000368
 -----------------------------------------------------------------------------------
    total drift:                                0.000000      0.000000      0.000000
```

Strain 2 is ε₂ = 2%, ε₅ = 3%.

```
point 1
DAV:  40    -0.771645026693E+03    0.14132E-06   -0.52878E-07 54900   0.118E-02
   1 F= -.77164503E+03 E0= -.77164503E+03  d E =0.000000E+00  mag=    -0.0637
  in kB     -44.77003  -129.96652   -51.31609     0.00000     0.00000   -56.54265
  largest force 226.0 meV/Å
point 2
DAV:  24    -0.771673209220E+03   -0.78155E-06   -0.18107E-06 66810   0.130E-02
   1 F= -.77167321E+03 E0= -.77167321E+03  d E =0.000000E+00  mag=    -0.0000
  in kB     -44.66778  -119.62102   -52.86573     0.00000     0.00000   -51.76344
  largest force 61.8 meV/Å
point 3
DAV:  10    -0.771674204914E+03   -0.12651E-06   -0.28774E-06 76860   0.156E-02
   1 F= -.77167420E+03 E0= -.77167420E+03  d E =0.000000E+00  mag=    -0.0001
  in kB     -44.21585  -116.77470   -51.81372     0.00000     0.00000   -51.22673
  largest force 9.9 meV/Å
point 4
DAV:   7    -0.771674228142E+03    0.14975E-06   -0.88082E-07 58170   0.870E-03
   1 F= -.77167423E+03 E0= -.77167423E+03  d E =0.000000E+00  mag=    -0.0000
  in kB     -44.33765  -117.14386   -51.60501     0.00000     0.00000   -51.34745
  largest force 3.5 meV/Å
point 5
DAV:  14    -0.771674227088E+03   -0.15920E-07   -0.95132E-08 46170   0.636E-03
   1 F= -.77167423E+03 E0= -.77167423E+03  d E =0.000000E+00  mag=    -0.0000
  in kB     -44.12540  -116.91850   -51.25304     0.00000     0.00000   -51.36052
  largest force 6.1 meV/Å
point 6
DAV:  14    -0.771674229339E+03   -0.10747E-07   -0.92781E-08 45045   0.525E-03
   1 F= -.77167423E+03 E0= -.77167423E+03  d E =0.000000E+00  mag=    -0.0000
  in kB     -44.06776  -116.82208   -51.24669     0.00000     0.00000   -51.34484
  largest force 1.9 meV/Å
point 7
DAV:  14    -0.771674229446E+03    0.42928E-09   -0.15477E-08 43845   0.234E-03
   1 F= -.77167423E+03 E0= -.77167423E+03  d E =0.000000E+00  mag=    -0.0000
  in kB     -44.12284  -116.87735   -51.30408     0.00000     0.00000   -51.34242
  largest force 1.8 meV/Å
```

The last point's cell, positions and forces are:

```
  volume of cell :      231.47
      direct lattice vectors                 reciprocal lattice vectors
     4.369759300  0.000000000  0.065546400     0.228897059 -0.000000000 -0.003433457
     0.000000000  5.574820000 -0.000000000     0.000000000  0.179377989  0.000000000
     0.142560200  0.000000000  9.504010700    -0.001578636  0.000000000  0.105242416

 POSITION                                       TOTAL-FORCE (eV/Angst)
 -----------------------------------------------------------------------------------
      0.01676      0.00000      0.80264         0.000148      0.000000     -0.000759
      2.31068      2.78741      8.73415        -0.000148      0.000000      0.000759
      4.45458      0.00000      5.73482         0.000207      0.000000     -0.000767
      2.27537      4.22976      6.47926         0.000081     -0.000833     -0.001281
      2.27537      1.34506      6.47926         0.000081      0.000833     -0.001281
      0.05207      1.44235      3.05752        -0.000081     -0.000833      0.001281
      0.05207      4.13247      3.05752        -0.000081      0.000833      0.001281
      2.24262      2.78741      3.86751        -0.000207      0.000000      0.000767
      0.03765      2.78741      0.78007         0.000837      0.000000     -0.001534
      2.22608      1.44124      1.55078        -0.001176     -0.000451      0.000067
      2.22608      4.13358      1.55078        -0.001176      0.000451      0.000067
      4.47112      4.22865      8.05155         0.001176     -0.000451     -0.000067
      4.47112      1.34617      8.05155         0.001176      0.000451     -0.000067
      2.28979      0.00000      8.75671        -0.000837      0.000000      0.001534
      4.44944      2.78741      5.60994        -0.000538      0.000000      0.000577
      2.24776      0.00000      3.99239         0.000538      0.000000     -0.000577
 -----------------------------------------------------------------------------------
    total drift:                                0.000000     -0.000000      0.000000
```

Strain 2 reversed is ε₂ = −2%, ε₅ = −3%.

```
point 1
DAV:  31    -0.771609952503E+03    0.45013E-06   -0.21924E-06 60135   0.291E-02
   1 F= -.77160995E+03 E0= -.77160995E+03  d E =0.000000E+00  mag=    -0.0042
  in kB      38.64524   136.38365    36.44324     0.00000     0.00000    61.72349
  largest force 261.6 meV/Å
point 2
DAV:  11    -0.771633858342E+03   -0.75712E-06   -0.26725E-06 72330   0.250E-02
   1 F= -.77163386E+03 E0= -.77163386E+03  d E =0.000000E+00  mag=    -0.0008
  in kB      36.30363   126.03641    36.80813     0.00000     0.00000    57.69357
  largest force 60.5 meV/Å
point 3
DAV:  10    -0.771634493582E+03   -0.32028E-06   -0.64387E-07 55050   0.915E-03
   1 F= -.77163449E+03 E0= -.77163449E+03  d E =0.000000E+00  mag=    -0.0006
  in kB      35.90628   124.36681    36.00038     0.00000     0.00000    58.02655
  largest force 6.6 meV/Å
point 4
DAV:   6    -0.771634503978E+03   -0.22390E-06   -0.11527E-06 55725   0.201E-02
   1 F= -.77163450E+03 E0= -.77163450E+03  d E =0.000000E+00  mag=    -0.0003
  in kB      35.29442   123.75487    35.42741     0.00000     0.00000    57.99577
  largest force 3.2 meV/Å
point 5
DAV:  14    -0.771634505788E+03   -0.12340E-07   -0.67040E-08 47145   0.451E-03
   1 F= -.77163451E+03 E0= -.77163451E+03  d E =0.000000E+00  mag=    -0.0001
  in kB      35.89130   124.24732    35.91996     0.00000     0.00000    58.01727
  largest force 2.1 meV/Å
point 6
DAV:  14    -0.771634505877E+03   -0.58790E-08   -0.19555E-08 45690   0.231E-03
   1 F= -.77163451E+03 E0= -.77163451E+03  d E =0.000000E+00  mag=    -0.0001
  in kB      35.86761   124.22166    35.89306     0.00000     0.00000    58.01905
  largest force 2.1 meV/Å
```
